# Local structure and the atoms' vibrations: KEr3Te3Br18Cl4, polymorph S620

The nominal charges in KEr3Te3Br18Cl4 are K +1, Er +3, Te +4, Br -1 and Cl -1.

Local structure and the atoms' vibrations of polymorph S620: near contacts, from the learned potential's harmonic phonons
| Pair | Contacts in the primitive cell | Mean length (Å) | Static variance (Å²) | Thermal σ² at 20 K (Å²) | At 300 K | Range of lengths (Å) | Range of σ² at 300 K |
| --- | --- | --- | --- | --- | --- | --- | --- |
| K–Cl | 2 | 2.992 | 0.0002 | 0.0053 | 0.0160 | 2.979 to 3.005 | 0.0150 to 0.0170 |
| Te–Cl from 2.90 Å | 1 | 2.904 | 0.0000 | 0.0041 | 0.0139 | 2.904 to 2.904 | 0.0139 to 0.0139 |
| Te–Cl from 3.16 Å | 2 | 3.176 | 0.0001 | 0.0051 | 0.0248 | 3.164 to 3.188 | 0.0220 to 0.0276 |
| Er–Cl | 13 | 2.611 | 0.0019 | 0.0025 | 0.0054 | 2.537 to 2.678 | 0.0043 to 0.0066 |
| K–Br from 3.12 Å | 4 | 3.169 | 0.0022 | 0.0052 | 0.0214 | 3.118 to 3.222 | 0.0160 to 0.0268 |
| K–Br from 3.44 Å | 11 | 3.599 | 0.0114 | 0.0131 | 0.1189 | 3.442 to 3.768 | 0.0596 to 0.3398 |
| Te–Br | 31 | 2.694 | 0.0508 | 0.0022 | 0.0077 | 2.449 to 3.096 | 0.0024 to 0.0229 |
| Er–Br | 23 | 2.780 | 0.0023 | 0.0021 | 0.0064 | 2.694 to 2.875 | 0.0047 to 0.0094 |

The atoms' vibrations in S620, where β is the reduced partition function ratio for a nominal isotope one unit heavier than the element's mean mass
| Element | Kinetic energy at 300 K (meV) | Mean force constant (N/m) | 1000 ln β per mass unit at 300 K | At 600 K |
| --- | --- | --- | --- | --- |
| Cl | 41.13 | 68 | 2.50 | 0.63 |
| K | 39.69 | 29 | 0.88 | 0.22 |
| Br | 39.80 | 65 | 0.49 | 0.12 |
| Te | 40.72 | 200 | 0.58 | 0.15 |
| Er | 39.97 | 160 | 0.27 | 0.07 |

Limits and warnings
The motion is harmonic, so the peaks are symmetric. These values have no error bar of their own. In a shaken cell the potential's harmonic forces are 1.01 times r²SCAN+rVV10's, and σ² goes as the inverse square root of that ratio when cold and as its inverse when hot.
With the force constants interpolated between the supercell's own wave vectors, S620 has imaginary modes down to 0.42i THz, which are left out of any sum that meets them. At q = (1/2, 1/2, 1/2) in the conventional cell's reciprocal axes, interpolation gives 0.40i THz, and a supercell that holds that wave vector gives 0.34i THz. So the structure may distort when cold, and values that hang on the lowest modes are unsure.
In S620 58% of the rms force at 600 K isn't harmonic, so its values at that temperature and above are rough.
For K in S620 54% of the rms force isn't harmonic at 100 K, so that element's motion is rough from there.
No separate long-range electric term is added to the phonons, so the splitting of longitudinal from transverse optical modes is missing at Γ and rough near it.

Wall time and hardware
The phonons, the pair distributions and the neutron spectra together, in the learned potential, for S620 (58 atoms in the cell): 32 s on one H100 and 20 CPU cores, both shared with up to five other calculations.
